# Powder patterns and thermal motion: NaCr3Cl8O, polymorph F3

DFT here is VASP in r²SCAN+rVV10.

The nominal charges in NaCr3Cl8O are Na +1, Cr +3, Cl -1 and O -2.

Conventional cell of ordering S20 at 300 K, from DFT's static cell and the learned potential's expansion by zero-point and thermal motion together
Polymorph F3 is an ensemble of orderings. Patterns were simulated for ordering S20 (P1, 26 atoms) and ordering F3-7 (P1, 52 atoms), which stand for 74% and 25% of its weight at 300 K, each for itself and for any uncalculated orderings that are assigned to it. The drawn pattern is their sum with those weights. Each is a periodic ordering, so disorder within a crystal isn't included. The tables here are for ordering S20 alone.
| Space group | a (Å) | b | c | α (°) | β | γ |
| --- | --- | --- | --- | --- | --- | --- |
| P1 | 6.042 | 7.066 | 13.305 | 87.0 | 82.9 | 79.1 |

Its highest X-ray peaks from 2θ = 3.1° to 70°, simulated for a wavelength of 1.5406 Å and lines 0.12° wide, each given by the reflection that adds the most at its top, and how far the learned potential's own cell would shift that
| h k l | d (Å) | 2θ (°) | Peak's height (highest = 100) | Shift in 2θ (°) |
| --- | --- | --- | --- | --- |
| 0 1 −1 | 6.063 | 14.60 | 100 | −0.03 |
| 1 1 1 | 4.841 | 18.31 | 25 | 0.04 |
| 2 1 0 | 2.912 | 30.68 | 29 | 0.06 |
| −1 2 2 | 2.530 | 35.45 | 42 | 0.08 |
| 1 0 5 | 2.520 | 35.60 | 44 | −0.07 |
| 2 2 −1 | 2.388 | 37.63 | 48 | 0.03 |

Mean square displacements in ordering S20 at 300 K, in the learned potential (Å²)
| O | Na | Cl | Cr |
| --- | --- | --- | --- |
| 0.0132 | 0.0343 | 0.0153 | 0.0110 |

Limits and warnings
Texture, absorption, anomalous scattering and diffuse scattering are left out.
Each ordering is periodic, so lines that come only from its order would be weaker, broader or absent in a disordered sample.
The neutron pattern is the nuclei's alone, with no magnetic lines.
For Na in ordering S20 40% of the rms force isn't harmonic at 300 K, so that element's motion is rough from there.
For Na in ordering F3-7 44% of the rms force isn't harmonic at 300 K, so that element's motion is rough from there.
No separate long-range electric term is added to the phonons, so the splitting of longitudinal from transverse optical modes is missing at Γ and rough near it.
